# A search for the whole electrode reaction for S1: LuGa2W3

Its self-consistent runs, the preliminary ones and those for corrections included. Energies and band edges depend on the cutoff and k-points, and different programs and functionals share no zero
| Program | Functional | Cutoff (eV) | Cell | Å³/atom | k-points | Energy (eV) | Pressure (GPa) | Largest force (eV/Å) |
| --- | --- | --- | --- | --- | --- | --- | --- | --- |
| VASP | r2scan+rvv10 (spin) | 500 | Lu2Ga4 | 18.688 | 12 | −122.42933 |  | 0.1951 |
| VASP | r2scan+rvv10 | 600 | Lu2Ga4 | 18.732 | 20 | −122.44531 | −0.055 | 0.0190 |
| VASP | r2scan+rvv10 (spin) | 500 | Lu2Ga4 | 18.732 | 51 | −122.48053 |  | 0.0855 |
| VASP | r2scan+rvv10 | 500 | Lu2Ga4 | 18.732 | 51 | −122.48053 |  | 0.0854 |
| VASP | r2scan+rvv10 | 600 | Lu2Ga4 | 18.732 | 89 | −122.47660 | 0.104 | 0.0755 |
| VASP | r2scan+rvv10 (spin) | 500 | Li4Ga2 | 15.294 | 16 | −40.03833 |  | 0.0883 |
| VASP | r2scan+rvv10 | 600 | Li4Ga2 | 15.144 | 24 | −40.16641 | 0.007 | 0.0236 |
| VASP | r2scan+rvv10 | 600 | Li4Ga2 | 15.144 | 92 | −40.10971 | 0.037 | 0.0503 |
| VASP | r2scan+rvv10 (spin) | 500 | Lu2Ga2 | 21.788 | 18 | −99.37352 |  | 0.1825 |
| VASP | r2scan+rvv10 (spin) | 600 | Lu2Ga2 | 21.859 | 27 | −99.38791 | −0.021 | 0.0018 |
| VASP | r2scan+rvv10 | 500 | Lu2Ga2 | 21.859 | 58 | −99.38760 |  | 0.0638 |
| VASP | r2scan+rvv10 (spin) | 500 | Lu2Ga2 | 21.859 | 58 | −99.39444 |  | 0.0184 |
| VASP | r2scan+rvv10 (spin) | 600 | Lu2Ga2 | 21.859 | 220 | −99.40205 | −0.097 | 0.0149 |
| VASP | r2scan+rvv10 (spin) | 500 | W1 | 15.936 | 20 | −53.06395 |  | 0.0000 |
| VASP | r2scan+rvv10 | 600 | W1 | 15.806 | 56 | −53.12511 | 0.123 | 0.0000 |
| VASP | r2scan+rvv10 (spin) | 500 | W1 | 15.806 | 104 | −53.12903 |  | 0.0000 |
| VASP | r2scan+rvv10 | 500 | W1 | 15.806 | 104 | −53.12903 |  | 0.0000 |
| VASP | r2scan+rvv10 | 600 | W1 | 15.806 | 220 | −53.14723 | −0.323 | 0.0000 |
